# Powder patterns and thermal motion: KH2Pb2AuO4, polymorph S72

DFT here is VASP in r²SCAN+rVV10.

The nominal charges in KH2Pb2AuO4 are K +1, H +1, Pb +2, Au +1 and O -2.

Conventional cell of polymorph S72 at 300 K, from DFT's static cell and the learned potential's expansion by zero-point and thermal motion together
| Space group | a (Å) | b | c | α (°) | β | γ |
| --- | --- | --- | --- | --- | --- | --- |
| P-1 | 4.859 | 5.644 | 12.157 | 91.6 | 93.1 | 90.8 |

Its highest X-ray peaks from 2θ = 3.1° to 70°, simulated for a wavelength of 1.5406 Å and lines 0.12° wide, each given by the reflection that adds the most at its top, and how far the learned potential's own cell would shift that
| h k l | d (Å) | 2θ (°) | Peak's height (highest = 100) | Shift in 2θ (°) |
| --- | --- | --- | --- | --- |
| 0 0 1 | 12.135 | 7.28 | 100 | −0.01 |
| 1 1 −2 | 3.214 | 27.73 | 14 | 0.24 |
| 1 −1 2 | 3.130 | 28.49 | 14 | 0.18 |
| 1 1 2 | 3.050 | 29.26 | 10 | −0.09 |
| −1 1 3 | 2.765 | 32.36 | 12 | −0.27 |
| 2 0 0 | 2.426 | 37.03 | 20 | 0.15 |

Mean square displacements in S72 at 300 K, in the learned potential (Å²)
| H | O | K | Au | Pb |
| --- | --- | --- | --- | --- |
| 0.0398 | 0.0217 | 0.0256 | 0.0140 | 0.0158 |

Limits and warnings
Texture, absorption, anomalous scattering and diffuse scattering are left out.
With the force constants interpolated between the supercell's own wave vectors, S72 has imaginary modes down to 0.23i THz, which are left out of any sum that meets them. At q = (0, 1/10, 1/10) in the conventional cell's reciprocal axes, interpolation gives 0.23i THz, and a supercell that holds that wave vector gives 0.21 THz. So that mode is an artefact of the interpolation.
In S72 50% of the rms force at 100 K isn't harmonic, so its values at that temperature and above are rough.
No separate long-range electric term is added to the phonons, so the splitting of longitudinal from transverse optical modes is missing at Γ and rough near it.
Ordinary hydrogen gives neutrons a large incoherent background, and the deuteride's strengths would differ.
